# Inelastic neutron scattering: Ga2Sb5F21, polymorph S18

The nominal charges in Ga2Sb5F21 are Ga +3, Sb +3 and F -1.

Inelastic neutron scattering of polymorph S18: peaks of a powder's coherent one-phonon spectrum at 20 K, from the learned potential's phonons, averaged over Q from 2 to 10 1/Å
A peak is a bin, 1.08 meV wide, that stands over three combined standard errors above the dip between it and any higher one. The search starts after the first bin that lies wholly above 0.1 THz, and at most the ten highest are listed.
| Energy (meV) | THz | S (fm² per meV and atom) | Standard error of S over ten batches of directions |
| --- | --- | --- | --- |
| 7.0 | 1.69 | 0.2308 | ±0.0032 |
| 19.9 | 4.81 | 0.0735 | ±0.0011 |
| 25.3 | 6.11 | 0.0789 | ±0.0012 |
| 31.7 | 7.67 | 0.0596 | ±0.0009 |
| 33.9 | 8.19 | 0.0599 | ±0.0007 |
| 37.1 | 8.97 | 0.0411 | ±0.0004 |
| 41.4 | 10.01 | 0.0192 | ±0.0005 |
| 44.6 | 10.79 | 0.0224 | ±0.0003 |
| 53.2 | 12.87 | 0.0209 | ±0.0006 |
| 78.0 | 18.85 | 0.0180 | ±0.0004 |

Limits and warnings
The bars cover the sampling alone. Incoherent scattering, absorption, scattering by several phonons and the modes' widths are left out, as is which Q and E an instrument can reach.
With the force constants interpolated between the supercell's own wave vectors, S18 has imaginary modes down to 0.55i THz, which are left out of any sum that meets them. At q = (0, 0, 1/2) in the conventional cell's reciprocal axes, interpolation gives 0.55i THz, and a supercell that holds that wave vector gives 0.23 THz. So that mode is an artefact of the interpolation. False softness tends to overstate the atoms' thermal motion, and makes other values that hang on the lowest modes less sure.
In S18 48% of the rms force at 600 K isn't harmonic, so its values at that temperature and above are rough.
For Sb in S18 43% of the rms force isn't harmonic at 300 K, so that element's motion is rough from there.
No separate long-range electric term is added to the phonons, so the splitting of longitudinal from transverse optical modes is missing at Γ and rough near it.

Wall time and hardware
The phonons, the pair distributions and the neutron spectra together, in the learned potential, for S18 (56 atoms in the cell): 91 s on one H100 and 20 CPU cores, both shared with up to five other calculations.
